# Searches of neighbouring compositions: Zn4Cu5Si2

DFT here is VASP in r²SCAN+rVV10. “The potential” is a learned interatomic potential.

Zn2Cu7Si, as DFT relaxed it:
Amm2; a 4.131, b 12.708, c 4.470, α 90.0, β 90.0, γ 90.0
Zn 4d 0.000 0.199 0.271
Si 2b 0.500 0.000 0.938
Cu 4e 0.500 0.098 0.436
Cu 4d 0.000 0.403 0.260
Cu 2a 0.000 0.000 0.249
Cu 4e 0.500 0.302 0.431
Zn has 12 neighbours at 2.53–2.63 Å; Cu has 12 neighbours at 2.46–2.63 Å; Si has 12 neighbours at 2.49–2.57 Å.

The relaxation of Zn2Cu7Si on the coarser k-mesh, printed by the script:
step   energy/eV  volume/Å³  force/(eV/Å)  pressure/GPa  cycles
   1  -100.34447    120.319        0.0898        -3.769      17
   2  -100.38229    117.159        0.0656         0.153      14
   3  -100.38298    116.789        0.0516         0.619      13
   4   -100.3869    117.315        0.0065          0.01      13

VASP's OSZICAR for Zn2Cu7Si, on the final 8×8×5 k-mesh:
       N       E                     dE             d eps       ncg     rms          rms(c)
DAV:   1    -0.101061777621E+03   -0.10106E+03   -0.48755E+00 21088   0.426E+01    0.102E+01
DAV:   2    -0.100691070139E+03    0.37071E+00   -0.53058E+00 17928   0.628E+01    0.723E+00
DAV:   3    -0.100405040635E+03    0.28603E+00   -0.17026E+00 16712   0.354E+01    0.192E+00
DAV:   4    -0.100373005680E+03    0.32035E-01   -0.23014E-01 16608   0.112E+01    0.151E+00
DAV:   5    -0.100383801124E+03   -0.10795E-01   -0.10960E-01 18760   0.318E+00    0.113E+00
DAV:   6    -0.100384282392E+03   -0.48127E-03   -0.81752E-03 23016   0.117E+00    0.121E+00
DAV:   7    -0.100385454088E+03   -0.11717E-02   -0.32352E-03 18752   0.178E+00    0.108E+00
DAV:   8    -0.100385258171E+03    0.19592E-03   -0.80835E-03 20984   0.264E+00    0.176E+00
DAV:   9    -0.100385496749E+03   -0.23858E-03   -0.18127E-03 22912   0.535E-01    0.157E+00
DAV:  10    -0.100385466065E+03    0.30684E-04   -0.28668E-04 21080   0.165E-01    0.153E+00
DAV:  11    -0.100385326523E+03    0.13954E-03   -0.47541E-05 18312   0.103E-01    0.146E+00
DAV:  12    -0.100385207992E+03    0.11853E-03   -0.37883E-05 17248   0.103E-01    0.138E+00
DAV:  13    -0.100385148046E+03    0.59946E-04   -0.16371E-05 13624   0.501E-02    0.133E+00
DAV:  14    -0.100384993831E+03    0.15422E-03   -0.29352E-05 16984   0.626E-02    0.123E+00
DAV:  15    -0.100384784489E+03    0.20934E-03   -0.44084E-05 17376   0.843E-02    0.110E+00
DAV:  16    -0.100384299837E+03    0.48465E-03   -0.32074E-04 17816   0.265E-01    0.761E-01
DAV:  17    -0.100384030387E+03    0.26945E-03   -0.30304E-04 19720   0.226E-01    0.488E-01
DAV:  18    -0.100383895252E+03    0.13514E-03   -0.25300E-04 20344   0.189E-01    0.241E-01
DAV:  19    -0.100383872586E+03    0.22666E-04   -0.11615E-04 24008   0.873E-02    0.136E-01
DAV:  20    -0.100383869723E+03    0.28632E-05   -0.41628E-06  9024   0.201E-02
   1 F= -.10038387E+03 E0= -.10037546E+03  d E =-.168166E-01

Zn5Cu7Si, as DFT relaxed it:
P1; a 7.368, b 7.432, c 7.438, α 109.1, β 108.9, γ 108.9
Zn 0.630 0.983 0.012
Zn 0.306 0.065 0.957
Zn 0.035 0.029 0.328
Zn 0.989 0.355 0.272
Zn 0.676 0.019 0.678
Zn 0.293 0.937 0.588
Zn 0.941 0.290 0.590
Zn 0.594 0.326 0.618
Zn 0.349 0.609 0.636
Zn 0.671 0.658 0.552
Si 0.997 0.631 0.011
Si 0.487 0.487 0.131
Cu 0.986 0.982 0.637
Cu 0.308 0.307 0.298
Cu 0.070 0.310 0.959
Cu 0.949 0.937 0.950
Cu 0.346 0.976 0.259
Cu 0.029 0.668 0.679
Cu 0.668 0.654 0.960
Cu 0.661 0.311 0.310
Cu 0.306 0.653 0.960
Cu 0.660 0.886 0.309
Cu 0.893 0.658 0.310
Cu 0.311 0.308 0.739
Cu 0.314 0.660 0.312
Cu 0.670 0.309 0.959
Zn has 9 to 12 neighbours at 2.45–2.90 Å; Cu has 11 to 13 neighbours at 2.39–2.95 Å; Si has 9 or 12 neighbours at 2.39–2.65 Å.

The relaxation of Zn5Cu7Si on the coarser k-mesh, printed by the script:
step   energy/eV  volume/Å³  force/(eV/Å)  pressure/GPa  cycles
   1  -252.44182    328.358        0.0878        -3.684      12
   2  -252.55738    319.167        0.0213         0.336      15
   3  -252.55697    319.904        0.0033         0.042      28
   4  -252.60361    319.904         0.113        -0.194      12
   5  -252.61581    319.209        0.0192        -0.116      16

VASP's OSZICAR for Zn5Cu7Si, on the final 6×6×6 k-mesh:
       N       E                     dE             d eps       ncg     rms          rms(c)
DAV:   1    -0.254569433575E+03   -0.25457E+03   -0.15975E+01 64320   0.373E+01    0.156E+01
DAV:   2    -0.253495231179E+03    0.10742E+01   -0.19196E+01 59520   0.592E+01    0.106E+01
DAV:   3    -0.252602399068E+03    0.89283E+00   -0.40831E+00 53028   0.356E+01    0.318E+00
DAV:   4    -0.252609902697E+03   -0.75036E-02   -0.66899E-01 50392   0.108E+01    0.163E+00
DAV:   5    -0.252625742602E+03   -0.15840E-01   -0.21004E-01 60888   0.397E+00    0.956E-01
DAV:   6    -0.252625652414E+03    0.90188E-04   -0.19779E-02 65136   0.250E+00    0.578E-01
DAV:   7    -0.252624816612E+03    0.83580E-03   -0.10793E-02 58176   0.171E+00    0.275E-01
DAV:   8    -0.252624558127E+03    0.25848E-03   -0.25601E-03 53112   0.813E-01    0.143E-01
DAV:   9    -0.252624532716E+03    0.25411E-04   -0.69664E-04 67912   0.336E-01    0.877E-02
DAV:  10    -0.252624529930E+03    0.27868E-05   -0.15961E-04 52408   0.183E-01    0.746E-02
DAV:  11    -0.252624523228E+03    0.67013E-05   -0.25924E-05 31536   0.109E-01
   1 F= -.25262452E+03 E0= -.25261582E+03  d E =-.174127E-01

Zn2Cu9Si2, as DFT relaxed it:
P21/m; a 4.435, b 4.111, c 16.813, α 90.0, β 97.5, γ 90.0
Zn 2e 0.105 0.250 0.539
Zn 2e 0.358 0.750 0.382
Si 2e 0.938 0.250 0.231
Si 2e 0.217 0.750 0.076
Cu 2e 0.986 0.750 0.620
Cu 2e 0.444 0.750 0.541
Cu 2e 0.477 0.250 0.303
Cu 2e 0.113 0.750 0.923
Cu 2e 0.414 0.250 0.152
Cu 2e 0.738 0.250 0.774
Cu 2e 0.189 0.250 0.697
Cu 2e 0.738 0.750 0.152
Cu 2e 0.336 0.250 0.000
Zn has 12 neighbours at 2.53–2.66 Å; Cu has 12 neighbours at 2.48–2.66 Å; Si has 12 neighbours at 2.48–2.64 Å.

The relaxation of Zn2Cu9Si2 on the coarser k-mesh, printed by the script:
step   energy/eV  volume/Å³  force/(eV/Å)  pressure/GPa  cycles
   1   -260.6776    311.846         0.068         -3.79      19
   2   -260.7756    303.541        0.0172         0.228      17
   3  -260.77655     303.94        0.0036         0.126      18

VASP's OSZICAR for Zn2Cu9Si2, on the final 8×8×2 k-mesh:
       N       E                     dE             d eps       ncg     rms          rms(c)
DAV:   1    -0.262139548073E+03   -0.26214E+03   -0.86133E+00 30104   0.390E+01    0.818E+00
DAV:   2    -0.264790434658E+03   -0.26509E+01   -0.17197E+01 25352   0.101E+02    0.149E+01
DAV:   3    -0.260685121662E+03    0.41053E+01   -0.76690E+00 26784   0.728E+01    0.262E+00
DAV:   4    -0.260775843588E+03   -0.90722E-01   -0.14429E+00 26742   0.125E+01    0.259E+00
DAV:   5    -0.260807637140E+03   -0.31794E-01   -0.36863E-01 24192   0.469E+00    0.208E+00
DAV:   6    -0.260805825287E+03    0.18119E-02   -0.48824E-02 21120   0.257E+00    0.176E+00
DAV:   7    -0.260803220943E+03    0.26043E-02   -0.32472E-02 19000   0.374E+00    0.685E-01
DAV:   8    -0.260801690582E+03    0.15304E-02   -0.15000E-02 28096   0.254E+00    0.439E-01
DAV:   9    -0.260801619551E+03    0.71031E-04   -0.53562E-03 19744   0.109E+00    0.424E-01
DAV:  10    -0.260801730992E+03   -0.11144E-03   -0.17417E-03 28568   0.349E-01    0.392E-01
DAV:  11    -0.260801615090E+03    0.11590E-03   -0.25665E-04 20064   0.197E-01    0.283E-01
DAV:  12    -0.260801550063E+03    0.65027E-04   -0.44575E-04 27280   0.294E-01    0.115E-01
DAV:  13    -0.260801566205E+03   -0.16142E-04   -0.95439E-05 18336   0.140E-01    0.112E-01
DAV:  14    -0.260801555458E+03    0.10747E-04   -0.39431E-05 17008   0.845E-02    0.104E-01
DAV:  15    -0.260801554173E+03    0.12842E-05   -0.17352E-05 10112   0.604E-02
   1 F= -.26080155E+03 E0= -.26078706E+03  d E =-.289929E-01

ZnCu3, as DFT relaxed it:
Pm-3m; a 3.609, b 3.609, c 3.609, α 90.0, β 90.0, γ 90.0
Zn 1a 0.000 0.000 0.000
Cu 3c 0.000 0.500 0.500
Zn has 12 neighbours at 2.55 Å; Cu has 12 neighbours at 2.55 Å.

The relaxation of ZnCu3 on the coarser k-mesh, printed by the script:
step  energy/eV  volume/Å³  force/(eV/Å)  pressure/GPa  cycles
   1  -40.42784     47.753             0        -2.843       9
   2  -40.43603     46.834             0         0.065      15
   3  -40.42601     46.834             0         0.576       9
   4  -40.42603     47.001             0         0.105      12

VASP's OSZICAR for ZnCu3, on the final 9×9×9 k-mesh:
       N       E                     dE             d eps       ncg     rms          rms(c)
DAV:   1    -0.408301453697E+02   -0.40830E+02   -0.17238E+00  4048   0.220E+01    0.707E+00
DAV:   2    -0.406019586363E+02    0.22819E+00   -0.23384E+00  4656   0.252E+01    0.438E+00
DAV:   3    -0.404313141199E+02    0.17064E+00   -0.42854E-01  4720   0.133E+01    0.375E-01
DAV:   4    -0.404320370020E+02   -0.72288E-03   -0.13694E-02  5504   0.257E+00    0.164E-01
DAV:   5    -0.404320079755E+02    0.29026E-04   -0.38228E-04  5264   0.189E-01    0.410E-02
DAV:   6    -0.404319920842E+02    0.15891E-04   -0.36272E-05  4624   0.911E-02    0.683E-03
DAV:   7    -0.404319939152E+02   -0.18310E-05   -0.23952E-06  4608   0.206E-02    0.341E-03
DAV:   8    -0.404319926332E+02    0.12820E-05   -0.95507E-08  2448   0.518E-03    0.128E-03
DAV:   9    -0.404319919567E+02    0.67656E-06   -0.51570E-08  2496   0.268E-03
   1 F= -.40431992E+02 E0= -.40426026E+02  d E =-.119320E-01

The lowest states of the two searches for Zn5Cu5Si, in the potential:
group  atoms  Å³/atom  meV/atom
Pm        22    12.70       0.0
Cm        11    13.10       0.3
Cm        22    13.06       0.3
Cm        11    13.14       1.6
Pm        22    12.72       1.7
Pm        22    12.71       2.2
P1        22    13.05       2.3
Pm        22    12.73       3.2
P1        22    13.04       3.5
Pm        22    12.73       3.9
Pm        22    12.73       4.2
P1        22    13.11       4.5

The lowest of them:
Pm; a 6.969, b 4.182, c 9.597, α 90.0, β 92.5, γ 90.0
Zn 1a 0.968 0.000 0.046
Zn 1b 0.188 0.500 0.013
Zn 1b 0.358 0.500 0.548
Zn 1a 0.883 0.000 0.765
Zn 1b 0.100 0.500 0.733
Zn 1a 0.609 0.000 0.951
Zn 1b 0.554 0.500 0.102
Zn 1a 0.511 0.000 0.672
Zn 1b 0.734 0.500 0.645
Zn 1a 0.250 0.000 0.859
Si 1b 0.640 0.500 0.369
Si 1a 0.078 0.000 0.321
Cu 1a 0.702 0.000 0.227
Cu 1b 0.919 0.500 0.198
Cu 1a 0.433 0.000 0.398
Cu 1a 0.147 0.000 0.577
Cu 1b 0.825 0.500 0.921
Cu 1a 0.333 0.000 0.134
Cu 1b 0.277 0.500 0.283
Cu 1a 0.788 0.000 0.488
Cu 1b 0.998 0.500 0.458
Cu 1b 0.464 0.500 0.826
Zn has 12 neighbours at 2.58–2.76 Å; Cu has 12 neighbours at 2.49–2.76 Å; Si has 12 neighbours at 2.49–2.74 Å.

The lowest states of the two searches for Zn3Cu6Si2, in the potential:
group  atoms  Å³/atom  meV/atom
C2/m      11    12.59       0.0
C2/m      11    12.59       0.0
Pm        22    12.44       1.5
P1        22    12.76       3.3
P1        22    12.73       3.8
Pm        22    12.45       4.9
P1        22    12.75       5.0
P1        22    12.75       5.0
Imm2      22    12.73       5.9
P1        22    12.74       6.7
Cm        22    12.60       6.9
P1        22    12.61       7.1

The lowest of them:
C2/m; a 12.777, b 2.653, c 8.190, α 90.0, β 93.8, γ 90.0
Zn 2a 0.000 0.000 0.000
Zn 4i 0.676 0.000 0.069
Si 4i 0.601 0.000 0.541
Cu 4i 0.968 0.500 0.735
Cu 4i 0.705 0.500 0.357
Cu 4i 0.856 0.000 0.216
Zn has 12 neighbours at 2.52–2.71 Å; Cu has 11 to 13 neighbours at 2.37–2.87 Å; Si has 7 neighbours at 2.37–2.57 Å.

The lowest states of the two searches for Zn4Cu6Si, in the potential:
group  atoms  Å³/atom  meV/atom
P-1       22    12.76       0.0
P1        22    12.76       1.2
P1        22    12.79       4.5
P1        22    12.49       4.7
P1        22    12.47       4.8
P1        22    12.47       5.4
Cm        11    12.44       5.8
Pm        22    12.49       6.3
P1        22    12.47       6.3
P1        22    12.49       6.3
C2/c      22    12.46       7.7
Pm        22    12.49       8.1

The lowest of them:
P-1; a 6.302, b 6.439, c 8.145, α 71.5, β 71.8, γ 66.4
Zn 2i 0.944 0.353 0.379
Zn 2i 0.042 0.649 0.047
Zn 2i 0.544 0.227 0.305
Zn 2i 0.442 0.270 0.816
Si 2i 0.007 0.993 0.749
Cu 1h 0.500 0.500 0.500
Cu 2i 0.253 0.228 0.603
Cu 2i 0.721 0.789 0.865
Cu 2i 0.793 0.403 0.695
Cu 2i 0.743 0.061 0.034
Cu 1e 0.500 0.500 0.000
Cu 2i 0.731 0.060 0.566
Zn has 10 neighbours at 2.44–2.85 Å; Cu has 11 to 13 neighbours at 2.39–3.03 Å; Si has 10 neighbours at 2.39–2.72 Å.

The lowest states of the two searches for Zn9Cu10Si3, in the potential:
group  atoms  Å³/atom  meV/atom
Cm        22    13.08       0.0
Cmc21     44    12.99       0.7
Cm        44    13.03       0.8
P1        44    13.05       1.0
Cm        44    13.06       1.2
Cm        22    13.06       1.6
Cm        44    13.09       2.0
P1        44    13.06       2.3
Cm        44    13.07       2.3
Amm2      44    12.98       2.6
P1        44    13.09       4.0
Pm        44    13.10       5.4

The lowest of them:
Cm; a 12.237, b 4.066, c 11.565, α 90.0, β 90.5, γ 90.0
Zn 2a 0.324 0.500 0.132
Zn 2a 0.484 0.000 0.373
Zn 2a 0.331 0.500 0.361
Zn 2a 0.158 0.000 0.633
Zn 2a 0.153 0.000 0.860
Zn 2a 0.018 0.500 0.634
Zn 2a 0.296 0.500 0.863
Zn 2a 0.179 0.000 0.367
Zn 2a 0.463 0.000 0.137
Si 2a 0.494 0.000 0.877
Si 2a 0.171 0.000 0.127
Si 2a 0.317 0.500 0.627
Cu 2a 0.332 0.000 0.513
Cu 2a 0.492 0.500 0.002
Cu 2a 0.478 0.500 0.755
Cu 2a 0.167 0.500 0.492
Cu 2a 0.320 0.000 0.988
Cu 2a 0.149 0.500 0.242
Cu 2a 0.489 0.500 0.505
Cu 2a 0.007 0.000 0.247
Cu 2a 0.336 0.000 0.746
Cu 2a 0.147 0.500 0.008
Zn has 9 to 11 neighbours at 2.45–2.87 Å; Cu has 12 to 14 neighbours at 2.40–3.00 Å; Si has 7 to 10 neighbours at 2.40–2.78 Å.

The lowest states of the two searches for Zn7Cu11Si4, in the potential:
group  atoms  Å³/atom  meV/atom
P1        44    12.53       0.0
P1        44    12.53       0.4
P1        44    12.53       1.0
P1        44    12.53       2.0
P1        44    12.53       2.2
P1        44    12.53       2.6
P1        44    12.54       3.0
P1        44    12.53       3.5
P1        44    12.54       5.0
P1        44    12.54       5.9
P1        44    12.54       6.6
P1        44    12.54       7.0

The lowest of them:
P1; a 8.122, b 9.003, c 9.421, α 104.6, β 110.2, γ 110.0
Zn 0.657 0.601 0.487
Zn 0.258 0.495 0.969
Zn 0.840 0.420 0.579
Zn 0.435 0.312 0.063
Zn 0.198 0.056 0.764
Zn 0.808 0.951 0.236
Zn 0.378 0.871 0.845
Zn 0.162 0.586 0.421
Zn 0.742 0.507 0.037
Zn 0.924 0.324 0.118
Zn 0.108 0.143 0.203
Zn 0.709 0.037 0.698
Zn 0.283 0.962 0.305
Zn 0.895 0.859 0.786
Si 0.074 0.680 0.883
Si 0.014 0.233 0.668
Si 0.621 0.135 0.156
Si 0.980 0.768 0.340
Si 0.565 0.690 0.939
Si 0.345 0.401 0.505
Si 0.528 0.224 0.608
Si 0.471 0.779 0.389
Cu 0.032 0.722 0.602
Cu 0.693 0.549 0.760
Cu 0.215 0.536 0.693
Cu 0.876 0.376 0.850
Cu 0.391 0.361 0.782
Cu 0.057 0.193 0.941
Cu 0.573 0.178 0.872
Cu 0.248 0.002 0.037
Cu 0.751 0.989 0.962
Cu 0.428 0.829 0.126
Cu 0.934 0.806 0.051
Cu 0.611 0.650 0.220
Cu 0.122 0.633 0.146
Cu 0.787 0.459 0.308
Cu 0.306 0.456 0.241
Cu 0.972 0.279 0.399
Cu 0.486 0.265 0.334
Cu 0.156 0.107 0.492
Cu 0.668 0.082 0.420
Cu 0.330 0.921 0.577
Cu 0.850 0.910 0.510
Cu 0.511 0.728 0.667
Zn has 12 neighbours at 2.53–2.73 Å; Cu has 12 neighbours at 2.49–2.79 Å; Si has 12 neighbours at 2.49–2.74 Å.

The lowest states of the two searches for Zn5Cu7Si, in the potential:
group  atoms  Å³/atom  meV/atom
P1        26    12.63       0.0
P1        26    12.65       0.1
P1        26    12.65       2.0
P1        26    12.65       2.1
P1        26    12.65       2.3
P1        26    12.62       2.8
Cc        26    12.49       5.4
P1        26    12.49       8.3
P1        26    12.50       9.2
P1        26    12.49       9.3
Pm        52    12.51       9.5
P1        26    12.49      10.1

The lowest of them:
P1; a 7.437, b 7.521, c 7.526, α 109.3, β 108.9, γ 109.1
Zn 0.630 0.983 0.013
Zn 0.306 0.066 0.958
Zn 0.034 0.029 0.328
Zn 0.988 0.356 0.270
Zn 0.677 0.019 0.679
Zn 0.292 0.937 0.588
Zn 0.942 0.291 0.591
Zn 0.596 0.329 0.619
Zn 0.350 0.608 0.637
Zn 0.672 0.657 0.550
Si 0.996 0.628 0.012
Si 0.487 0.488 0.130
Cu 0.987 0.982 0.636
Cu 0.308 0.307 0.298
Cu 0.070 0.309 0.959
Cu 0.949 0.936 0.950
Cu 0.344 0.976 0.258
Cu 0.029 0.668 0.678
Cu 0.670 0.655 0.962
Cu 0.661 0.311 0.310
Cu 0.304 0.652 0.959
Cu 0.660 0.887 0.310
Cu 0.892 0.658 0.310
Cu 0.311 0.308 0.739
Cu 0.316 0.661 0.314
Cu 0.667 0.308 0.958
Zn has 9 to 12 neighbours at 2.47–2.92 Å; Cu has 11 to 13 neighbours at 2.41–2.99 Å; Si has 9 or 12 neighbours at 2.41–2.70 Å.

The lowest states of the two searches for Zn2Cu9Si2, in the potential:
group  atoms  Å³/atom  meV/atom
P21/m     26    11.99       0.0
Pm        26    12.00       1.2
Pm        26    12.01       5.0
C2/m      13    11.96       8.3
Pm        26    12.02       8.9
Pm        26    12.02      10.5
Pm        26    12.01      10.6
Cm        13    11.98      11.3
C2/m      13    11.98      13.5
R3        26    12.16      14.2
P1        26    12.01      14.3
Cm        13    12.01      14.4

The lowest of them:
P21/m; a 4.466, b 4.144, c 16.992, α 90.0, β 97.5, γ 90.0
Zn 2e 0.437 0.250 0.539
Zn 2e 0.022 0.750 0.381
Si 2e 0.294 0.250 0.231
Si 2e 0.858 0.750 0.076
Cu 2e 0.629 0.750 0.620
Cu 2e 0.093 0.750 0.541
Cu 2e 0.830 0.250 0.302
Cu 2e 0.810 0.750 0.924
Cu 2e 0.737 0.250 0.151
Cu 2e 0.037 0.250 0.775
Cu 2e 0.510 0.250 0.698
Cu 2e 0.415 0.750 0.152
Cu 2e 0.665 0.250 0.001
Zn has 12 neighbours at 2.55–2.70 Å; Cu has 12 neighbours at 2.50–2.70 Å; Si has 12 neighbours at 2.50–2.67 Å.

The lowest states of the two searches for Zn2Cu7Si, in the potential:
group  atoms  Å³/atom  meV/atom
Amm2      10    12.03       0.0
Pm        20    12.05       3.7
Pm        20    12.05       3.7
P1        20    12.05       4.1
Pm        20    12.05       4.2
C2/m      10    12.03       5.1
C2/m      10    12.03       5.1
Pm        20    12.06       5.2
Pm        20    12.06       5.2
Pm        20    12.05       5.4
Pm        20    12.05       5.8
P21/m     20    12.07       6.5

The lowest of them:
Amm2; a 4.164, b 12.869, c 4.491, α 90.0, β 90.0, γ 90.0
Zn 4d 0.000 0.200 0.728
Si 2b 0.500 0.000 0.066
Cu 4e 0.500 0.098 0.566
Cu 4d 0.000 0.403 0.738
Cu 2a 0.000 0.000 0.749
Cu 4e 0.500 0.302 0.570
Zn has 12 neighbours at 2.56–2.65 Å; Cu has 12 neighbours at 2.48–2.65 Å; Si has 12 neighbours at 2.52–2.58 Å.

The lowest of them:
Cm; a 8.727, b 12.453, c 7.475, α 90.0, β 124.6, γ 90.0
Zn 2a 0.364 0.000 0.353
Zn 2a 0.723 0.000 0.195
Zn 4b 0.353 0.310 0.646
Zn 4b 0.541 0.137 0.270
Zn 4b 0.228 0.810 0.885
Zn 4b 0.419 0.674 0.328
Zn 4b 0.671 0.322 0.221
Si 2a 0.542 0.000 0.774
Si 2a 0.062 0.000 0.942
Cu 2a 0.351 0.000 0.949
Cu 4b 0.257 0.892 0.595
Cu 4b 0.532 0.830 0.590
Cu 4b 0.830 0.890 0.945
Cu 2a 0.007 0.000 0.592
Cu 2a 0.044 0.000 0.266
Cu 4b 0.552 0.830 0.951
Cu 2a 0.721 0.000 0.594
Zn has 9 to 13 neighbours at 2.47–2.99 Å; Cu has 11 to 13 neighbours at 2.38–2.95 Å; Si has 7 or 12 neighbours at 2.38–2.68 Å.

The lowest states of the two searches for Cu3Si, in the potential:
group    atoms  Å³/atom  meV/atom
Pmmn         8    11.74       0.0
Pmmn         8    11.74       0.0
R-3         24    12.22       4.7
C2/m        12    11.73       7.4
P63cm       24    12.24      10.8
P63cm       24    12.24      10.8
Pmma        16    11.72      11.1
Pmma        16    11.72      11.1
P63/mmc      8    11.76      11.8
P63/mmc      8    11.76      11.8
P-1         16    11.74      14.2
P21/c       32    11.74      14.2

The lowest of them:
Pmmn (origin choice 1); a 4.088, b 5.153, c 4.458, α 90.0, β 90.0, γ 90.0
Si 2a 0.500 0.500 0.318
Cu 4e 0.500 0.249 0.834
Cu 2b 0.000 0.500 0.653
Cu has 12 neighbours at 2.51–2.64 Å; Si has 12 neighbours at 2.51–2.64 Å.
